# A comparison of methods: MnAg2B12O21 (part 2 of 2)

The nominal charges in MnAg2B12O21 are Mn +2, Ag +2, B +3 and O -2.

VASP's OUTCAR for polymorph S86, relaxed in r2SCAN+D3(BJ)
  FREE ENERGIE OF THE ION-ELECTRON SYSTEM (eV)
  ---------------------------------------------------
  free  energy   TOTEN  =      -351.65106067 eV
  energy  without entropy=     -351.65106067  energy(sigma->0) =     -351.65106067
 Edisp (eV)   -1.71149
  in kB      -3.10151    -3.27295    -3.26914    -0.03957     0.04845    -0.07823
  external pressure =       -3.21 kB  Pullay stress =        0.00 kB
 VOLUME and BASIS-vectors are now :
 -----------------------------------------------------------------------------
  energy-cutoff  :      600.00
  volume of cell :      471.52
      direct lattice vectors                 reciprocal lattice vectors
     8.356215312 -0.007812828 -0.014663478     0.119816631  0.013446152  0.075596705
    -0.942882931  8.337283211  0.011490961     0.000231684  0.119875411  0.068158166
    -3.840834949 -3.842365613  6.770942414     0.000259087 -0.000174321  0.147737973
  length of vectors
     8.356231830  8.390438105  8.681097153     0.142308418  0.137897438  0.147738303

VASP's OUTCAR for polymorph S86, relaxed in r2SCAN+D4
  FREE ENERGIE OF THE ION-ELECTRON SYSTEM (eV)
  ---------------------------------------------------
  free  energy   TOTEN  =      -351.74084209 eV
  energy  without entropy=     -351.74084209  energy(sigma->0) =     -351.74084209
  Edisp (eV):   -1.79706
  in kB      -3.22221    -3.39502    -3.37391    -0.02356     0.05750    -0.08419
  external pressure =       -3.33 kB  Pullay stress =        0.00 kB
 VOLUME and BASIS-vectors are now :
 -----------------------------------------------------------------------------
  energy-cutoff  :      600.00
  volume of cell :      472.78
      direct lattice vectors                 reciprocal lattice vectors
     8.369739789 -0.009807233 -0.017447751     0.119651387  0.013451219  0.075600477
    -0.946391219  8.342654702  0.013467512     0.000282334  0.119788009  0.068104564
    -3.848378503 -3.842478110  6.774426003     0.000307605 -0.000203494  0.147673302
  length of vectors
     8.369763721  8.396173247  8.687203394     0.142171804  0.137795060  0.147673763

VASP's OUTCAR for polymorph S86, relaxed in r2SCAN+rVV10
  FREE ENERGIE OF THE ION-ELECTRON SYSTEM (eV)
  ---------------------------------------------------
  free  energy   TOTEN  =      -343.13543190 eV
  energy  without entropy=     -343.13543190  energy(sigma->0) =     -343.13543190
  in kB      -3.31999    -3.36583    -3.62363     0.16320     0.13970    -0.12102
  external pressure =       -3.44 kB  Pullay stress =        0.00 kB
 VOLUME and BASIS-vectors are now :
 -----------------------------------------------------------------------------
  energy-cutoff  :      600.00
  volume of cell :      468.73
      direct lattice vectors                 reciprocal lattice vectors
     8.366227277  0.222502987  0.365375380     0.122040446 -0.061699006 -0.019951803
     4.102591947  7.993971801  0.374003052    -0.000709933  0.128355046 -0.061908726
     2.990810761  3.548093395  7.321947112    -0.006053725 -0.003477474  0.140733596
  length of vectors
     8.377157369  8.993037536  8.668611495     0.138198091  0.142506884  0.140906656

VASP's OUTCAR for MnO2, relaxed in r2SCAN+D3(BJ)
  FREE ENERGIE OF THE ION-ELECTRON SYSTEM (eV)
  ---------------------------------------------------
  free  energy   TOTEN  =       -69.44406857 eV
  energy  without entropy=      -69.44406857  energy(sigma->0) =      -69.44406857
 Edisp (eV)   -0.46060
  in kB     -14.76177   -15.46903   -16.84909     0.00000     0.00000     0.00000
  external pressure =      -15.69 kB  Pullay stress =        0.00 kB
 VOLUME and BASIS-vectors are now :
 -----------------------------------------------------------------------------
  energy-cutoff  :      600.00
  volume of cell :       55.00
      direct lattice vectors                 reciprocal lattice vectors
     0.000000000  0.000000000  2.858879420     0.000000000  0.000000000  0.349787400
     4.324595352  0.000000000  0.000000000     0.231235507  0.000000000  0.000000000
     0.000000000  4.448795425  0.000000000     0.000000000  0.224779947  0.000000000
  length of vectors
     2.858879420  4.324595352  4.448795425     0.349787400  0.231235507  0.224779947

VASP's OUTCAR for MnO2, relaxed in r2SCAN+D4
  FREE ENERGIE OF THE ION-ELECTRON SYSTEM (eV)
  ---------------------------------------------------
  free  energy   TOTEN  =       -69.50649185 eV
  energy  without entropy=      -69.50649185  energy(sigma->0) =      -69.50649185
  Edisp (eV):   -0.52334
  in kB     -14.53635   -15.40657   -16.88430     0.00000     0.00000     0.00000
  external pressure =      -15.61 kB  Pullay stress =        0.00 kB
 VOLUME and BASIS-vectors are now :
 -----------------------------------------------------------------------------
  energy-cutoff  :      600.00
  volume of cell :       54.97
      direct lattice vectors                 reciprocal lattice vectors
     0.000000000  0.000000000  2.859490536     0.000000000  0.000000000  0.349712645
     4.323468721  0.000000000  0.000000000     0.231295764  0.000000000  0.000000000
     0.000000000  4.446212931  0.000000000     0.000000000  0.224910506  0.000000000
  length of vectors
     2.859490536  4.323468721  4.446212931     0.349712645  0.231295764  0.224910506

VASP's OUTCAR for MnO2, relaxed in r2SCAN+rVV10
  FREE ENERGIE OF THE ION-ELECTRON SYSTEM (eV)
  ---------------------------------------------------
  free  energy   TOTEN  =       -67.56314139 eV
  energy  without entropy=      -67.56314139  energy(sigma->0) =      -67.56314139
  in kB     -15.94661   -15.08635   -16.18595     0.00000     0.00000     0.00000
  external pressure =      -15.74 kB  Pullay stress =        0.00 kB
 VOLUME and BASIS-vectors are now :
 -----------------------------------------------------------------------------
  energy-cutoff  :      600.00
  volume of cell :       54.89
      direct lattice vectors                 reciprocal lattice vectors
     0.000000000  0.000000000  2.857587588     0.000000000  0.000000000  0.349945529
     4.319151390  0.000000000  0.000000000     0.231526962  0.000000000  0.000000000
     0.000000000  4.447369340  0.000000000     0.000000000  0.224852025  0.000000000
  length of vectors
     2.857587588  4.319151390  4.447369340     0.349945529  0.231526962  0.224852025

VASP's OUTCAR for B2O3 (Cmc2_1), relaxed in r2SCAN+D3(BJ)
  FREE ENERGIE OF THE ION-ELECTRON SYSTEM (eV)
  ---------------------------------------------------
  free  energy   TOTEN  =       -91.23359314 eV
  energy  without entropy=      -91.23359314  energy(sigma->0) =      -91.23359314
 Edisp (eV)   -0.60763
  in kB      -2.50279    -1.64657    -2.69654     0.00000     0.00000     0.00000
  external pressure =       -2.28 kB  Pullay stress =        0.00 kB
 VOLUME and BASIS-vectors are now :
 -----------------------------------------------------------------------------
  energy-cutoff  :      600.00
  volume of cell :       73.86
      direct lattice vectors                 reciprocal lattice vectors
     0.000000000  0.000000000  4.124505291     0.000000000  0.000000000  0.242453320
     3.893539293 -2.299567038  0.000000000     0.128417864 -0.217432235  0.000000000
     3.893539293  2.299567038  0.000000000     0.128417864  0.217432235  0.000000000
  length of vectors
     4.124505291  4.521908533  4.521908533     0.242453320  0.252523117  0.252523117

VASP's OUTCAR for B2O3 (Cmc2_1), relaxed in r2SCAN+D4
  FREE ENERGIE OF THE ION-ELECTRON SYSTEM (eV)
  ---------------------------------------------------
  free  energy   TOTEN  =       -91.28604422 eV
  energy  without entropy=      -91.28604422  energy(sigma->0) =      -91.28604422
  Edisp (eV):   -0.65992
  in kB      -2.51746    -1.62313    -2.70477     0.00000     0.00000     0.00000
  external pressure =       -2.28 kB  Pullay stress =        0.00 kB
 VOLUME and BASIS-vectors are now :
 -----------------------------------------------------------------------------
  energy-cutoff  :      600.00
  volume of cell :       73.87
      direct lattice vectors                 reciprocal lattice vectors
     0.000000000  0.000000000  4.124769576     0.000000000  0.000000000  0.242437785
     3.893783456 -2.299804122  0.000000000     0.128409812 -0.217409820  0.000000000
     3.893783456  2.299804122  0.000000000     0.128409812  0.217409820  0.000000000
  length of vectors
     4.124769576  4.522239335  4.522239335     0.242437785  0.252499722  0.252499722

VASP's OUTCAR for B2O3 (Cmc2_1), relaxed in r2SCAN+rVV10
  FREE ENERGIE OF THE ION-ELECTRON SYSTEM (eV)
  ---------------------------------------------------
  free  energy   TOTEN  =       -89.48477530 eV
  energy  without entropy=      -89.48477530  energy(sigma->0) =      -89.48477530
  in kB      -3.23357    -1.35766    -1.75611     0.00000     0.00000     0.00000
  external pressure =       -2.12 kB  Pullay stress =        0.00 kB
 VOLUME and BASIS-vectors are now :
 -----------------------------------------------------------------------------
  energy-cutoff  :      600.00
  volume of cell :       73.72
      direct lattice vectors                 reciprocal lattice vectors
     0.000000000  0.000000000  4.123903574    -0.000000000  0.000000000  0.242488696
     3.893025126 -2.296037427  0.000000000     0.128434825 -0.217766485  0.000000000
     3.893025126  2.296037427  0.000000000     0.128434825  0.217766485 -0.000000000
  length of vectors
     4.123903574  4.519671725  4.519671725     0.242488696  0.252819592  0.252819592

VASP's OUTCAR for AgB3O5, relaxed in r2SCAN+D3(BJ)
  FREE ENERGIE OF THE ION-ELECTRON SYSTEM (eV)
  ---------------------------------------------------
  free  energy   TOTEN  =      -366.63727198 eV
  energy  without entropy=     -366.63727198  energy(sigma->0) =     -366.63727198
 Edisp (eV)   -2.50078
  in kB      -3.52126    -3.12945    -3.37217     0.00000     0.00000     0.00000
  external pressure =       -3.34 kB  Pullay stress =        0.00 kB
 VOLUME and BASIS-vectors are now :
 -----------------------------------------------------------------------------
  energy-cutoff  :      600.00
  volume of cell :      364.88
      direct lattice vectors                 reciprocal lattice vectors
     0.000000000  0.000000000 -5.070490007    -0.000000000 -0.000000000 -0.197219598
     0.000000000 -7.903622216  0.000000000    -0.000000000 -0.126524266 -0.000000000
    -9.104935089  0.000000000  0.000000000    -0.109830547 -0.000000000 -0.000000000
  length of vectors
     5.070490007  7.903622216  9.104935089     0.197219598  0.126524266  0.109830547

VASP's OUTCAR for AgB3O5, relaxed in r2SCAN+D4
  FREE ENERGIE OF THE ION-ELECTRON SYSTEM (eV)
  ---------------------------------------------------
  free  energy   TOTEN  =      -366.68812513 eV
  energy  without entropy=     -366.68812513  energy(sigma->0) =     -366.68812513
  Edisp (eV):   -2.54649
  in kB      -3.71138    -3.32751    -3.30550     0.00000     0.00000     0.00000
  external pressure =       -3.45 kB  Pullay stress =        0.00 kB
 VOLUME and BASIS-vectors are now :
 -----------------------------------------------------------------------------
  energy-cutoff  :      600.00
  volume of cell :      365.63
      direct lattice vectors                 reciprocal lattice vectors
     0.000000000  0.000000000 -5.077566816     0.000000000  0.000000000 -0.196944725
     0.000000000 -7.904013238  0.000000000     0.000000000 -0.126518007  0.000000000
    -9.110451231  0.000000000  0.000000000    -0.109764047  0.000000000  0.000000000
  length of vectors
     5.077566816  7.904013238  9.110451231     0.196944725  0.126518007  0.109764047

VASP's OUTCAR for AgB3O5, relaxed in r2SCAN+rVV10
  FREE ENERGIE OF THE ION-ELECTRON SYSTEM (eV)
  ---------------------------------------------------
  free  energy   TOTEN  =      -357.64973925 eV
  energy  without entropy=     -357.64973925  energy(sigma->0) =     -357.64973925
  in kB      -4.96002    -5.05882    -4.26528     0.00000     0.00000     0.00000
  external pressure =       -4.76 kB  Pullay stress =        0.00 kB
 VOLUME and BASIS-vectors are now :
 -----------------------------------------------------------------------------
  energy-cutoff  :      600.00
  volume of cell :      364.32
      direct lattice vectors                 reciprocal lattice vectors
     0.000000000  0.000000000 -5.053709184    -0.000000000 -0.000000000 -0.197874465
     0.000000000 -7.913190747  0.000000000    -0.000000000 -0.126371274 -0.000000000
    -9.109954214  0.000000000  0.000000000    -0.109770036 -0.000000000 -0.000000000
  length of vectors
     5.053709184  7.913190747  9.109954214     0.197874465  0.126371274  0.109770036

VASP's OUTCAR for Ag2B8O13, relaxed in r2SCAN+D3(BJ)
  FREE ENERGIE OF THE ION-ELECTRON SYSTEM (eV)
  ---------------------------------------------------
  free  energy   TOTEN  =      -915.24229775 eV
  energy  without entropy=     -915.24229775  energy(sigma->0) =     -915.24229775
 Edisp (eV)   -5.65196
  in kB      -3.97600    -3.91137    -3.84009     0.00000     0.00000     0.08855
  external pressure =       -3.91 kB  Pullay stress =        0.00 kB
 VOLUME and BASIS-vectors are now :
 -----------------------------------------------------------------------------
  energy-cutoff  :      600.00
  volume of cell :      972.19
      direct lattice vectors                 reciprocal lattice vectors
     6.517943094 -0.000000000  0.002666304     0.153420633 -0.000000000  0.004892848
     0.000000000  8.613881092  0.000000000     0.000000000  0.116091688  0.000000000
    -0.552222040  0.000000000 17.315531439    -0.000023624  0.000000000  0.057750867
  length of vectors
     6.517943640  8.613881092 17.324334856     0.153498634  0.116091688  0.057750872

VASP's OUTCAR for Ag2B8O13, relaxed in r2SCAN+D4
  FREE ENERGIE OF THE ION-ELECTRON SYSTEM (eV)
  ---------------------------------------------------
  free  energy   TOTEN  =      -915.44522465 eV
  energy  without entropy=     -915.44522465  energy(sigma->0) =     -915.44522465
  Edisp (eV):   -5.83783
  in kB      -4.08646    -4.00047    -3.91085     0.00000     0.00000     0.16154
  external pressure =       -4.00 kB  Pullay stress =        0.00 kB
 VOLUME and BASIS-vectors are now :
 -----------------------------------------------------------------------------
  energy-cutoff  :      600.00
  volume of cell :      975.49
      direct lattice vectors                 reciprocal lattice vectors
     6.523242992  0.000000000  0.001307306     0.153297069  0.000000000  0.004564258
     0.000000000  8.626198618  0.000000000     0.000000000  0.115925919  0.000000000
    -0.516144906  0.000000000 17.335458537    -0.000011560  0.000000000  0.057684891
  length of vectors
     6.523243123  8.626198618 17.343140669     0.153365002  0.115925919  0.057684892

VASP's OUTCAR for Ag2B8O13, relaxed in r2SCAN+rVV10
  FREE ENERGIE OF THE ION-ELECTRON SYSTEM (eV)
  ---------------------------------------------------
  free  energy   TOTEN  =      -893.42839913 eV
  energy  without entropy=     -893.42839913  energy(sigma->0) =     -893.42839913
  in kB      -4.73629    -4.34036    -3.95053     0.00000     0.00000    -0.08714
  external pressure =       -4.34 kB  Pullay stress =        0.00 kB
 VOLUME and BASIS-vectors are now :
 -----------------------------------------------------------------------------
  energy-cutoff  :      600.00
  volume of cell :      964.61
      direct lattice vectors                 reciprocal lattice vectors
     6.502962119 -0.000000000 -0.083864650     0.153826070  0.000000000  0.003876554
    -0.000000000  8.591166070  0.000000000     0.000000000  0.116398635  0.000000000
    -0.435257714  0.000000000 17.271521404     0.000746927  0.000000000  0.057917602
  length of vectors
     6.503502871  8.591166070 17.277004975     0.153874909  0.116398635  0.057922418

VASP's OUTCAR for B2O3 (P3_121), relaxed in r2SCAN+D3(BJ)
  FREE ENERGIE OF THE ION-ELECTRON SYSTEM (eV)
  ---------------------------------------------------
  free  energy   TOTEN  =      -137.09809437 eV
  energy  without entropy=     -137.09809437  energy(sigma->0) =     -137.09809437
 Edisp (eV)   -0.79728
  in kB      -2.72816    -2.72816    -2.82742     0.00000     0.00000     0.00000
  external pressure =       -2.76 kB  Pullay stress =        0.00 kB
 VOLUME and BASIS-vectors are now :
 -----------------------------------------------------------------------------
  energy-cutoff  :      600.00
  volume of cell :      134.17
      direct lattice vectors                 reciprocal lattice vectors
     4.326029785  0.000000000  0.000000000     0.231158834  0.133459615  0.000000000
    -2.163014892  3.746451691  0.000000000    -0.000000000  0.266919230  0.000000000
     0.000000000  0.000000000  8.278624695     0.000000000  0.000000000  0.120793011
  length of vectors
     4.326029785  4.326029785  8.278624695     0.266919230  0.266919230  0.120793011

VASP's OUTCAR for B2O3 (P3_121), relaxed in r2SCAN+D4
  FREE ENERGIE OF THE ION-ELECTRON SYSTEM (eV)
  ---------------------------------------------------
  free  energy   TOTEN  =      -137.18552664 eV
  energy  without entropy=     -137.18552664  energy(sigma->0) =     -137.18552664
  Edisp (eV):   -0.88391
  in kB      -2.68702    -2.68702    -2.77049     0.00000    -0.00000     0.00000
  external pressure =       -2.71 kB  Pullay stress =        0.00 kB
 VOLUME and BASIS-vectors are now :
 -----------------------------------------------------------------------------
  energy-cutoff  :      600.00
  volume of cell :      134.35
      direct lattice vectors                 reciprocal lattice vectors
     4.327899221  0.000000000  0.000000000     0.231058985  0.133401967 -0.000000000
    -2.163949611  3.748070671  0.000000000    -0.000000000  0.266803934  0.000000000
     0.000000000  0.000000000  8.282198816     0.000000000 -0.000000000  0.120740883
  length of vectors
     4.327899221  4.327899221  8.282198816     0.266803934  0.266803934  0.120740883

VASP's OUTCAR for B2O3 (P3_121), relaxed in r2SCAN+rVV10
  FREE ENERGIE OF THE ION-ELECTRON SYSTEM (eV)
  ---------------------------------------------------
  free  energy   TOTEN  =      -134.36684570 eV
  energy  without entropy=     -134.36684570  energy(sigma->0) =     -134.36684570
  in kB      -3.39980    -3.39980    -3.03544     0.00000    -0.00000     0.00000
  external pressure =       -3.28 kB  Pullay stress =        0.00 kB
 VOLUME and BASIS-vectors are now :
 -----------------------------------------------------------------------------
  energy-cutoff  :      600.00
  volume of cell :      132.98
      direct lattice vectors                 reciprocal lattice vectors
     4.322076823  0.000000000  0.000000000     0.231370251  0.133581677 -0.000000000
    -2.161038412  3.743028326  0.000000000    -0.000000000  0.267163354  0.000000000
     0.000000000  0.000000000  8.220206653     0.000000000 -0.000000000  0.121651443
  length of vectors
     4.322076823  4.322076823  8.220206653     0.267163354  0.267163354  0.121651443

VASP's OUTCAR for MnB4O7, relaxed in r2SCAN+D3(BJ)
  FREE ENERGIE OF THE ION-ELECTRON SYSTEM (eV)
  ---------------------------------------------------
  free  energy   TOTEN  =      -949.39642177 eV
  energy  without entropy=     -949.39642177  energy(sigma->0) =     -949.39642177
 Edisp (eV)   -5.71560
  in kB      -5.37874    -6.09464    -5.89906     0.00000     0.00000     0.00000
  external pressure =       -5.79 kB  Pullay stress =        0.00 kB
 VOLUME and BASIS-vectors are now :
 -----------------------------------------------------------------------------
  energy-cutoff  :      600.00
  volume of cell :      963.95
      direct lattice vectors                 reciprocal lattice vectors
     8.032536423  0.000000000  0.000000000     0.124493678  0.000000000  0.000000000
     0.000000000  8.572662443  0.000000000     0.000000000  0.116649875  0.000000000
     0.000000000  0.000000000 13.998718306     0.000000000  0.000000000  0.071435111
  length of vectors
     8.032536423  8.572662443 13.998718306     0.124493678  0.116649875  0.071435111

VASP's OUTCAR for MnB4O7, relaxed in r2SCAN+D4
  FREE ENERGIE OF THE ION-ELECTRON SYSTEM (eV)
  ---------------------------------------------------
  free  energy   TOTEN  =      -949.64742070 eV
  energy  without entropy=     -949.64742070  energy(sigma->0) =     -949.64742070
  Edisp (eV):   -5.95730
  in kB      -5.42371    -5.96750    -5.68449     0.00000     0.00000     0.00000
  external pressure =       -5.69 kB  Pullay stress =        0.00 kB
 VOLUME and BASIS-vectors are now :
 -----------------------------------------------------------------------------
  energy-cutoff  :      600.00
  volume of cell :      965.54
      direct lattice vectors                 reciprocal lattice vectors
     8.039843219  0.000000000  0.000000000     0.124380535  0.000000000  0.000000000
     0.000000000  8.582838659  0.000000000     0.000000000  0.116511569  0.000000000
     0.000000000  0.000000000 13.992397567     0.000000000  0.000000000  0.071467380
  length of vectors
     8.039843219  8.582838659 13.992397567     0.124380535  0.116511569  0.071467380

VASP's OUTCAR for MnB4O7, relaxed in r2SCAN+rVV10
  FREE ENERGIE OF THE ION-ELECTRON SYSTEM (eV)
  ---------------------------------------------------
  free  energy   TOTEN  =      -927.84531412 eV
  energy  without entropy=     -927.84531412  energy(sigma->0) =     -927.84531412
  in kB      -4.29133    -4.31402    -4.60597    -0.00000     0.00000     0.00000
  external pressure =       -4.40 kB  Pullay stress =        0.00 kB
 VOLUME and BASIS-vectors are now :
 -----------------------------------------------------------------------------
  energy-cutoff  :      600.00
  volume of cell :      958.20
      direct lattice vectors                 reciprocal lattice vectors
     8.012339812  0.000000000  0.000000000     0.124807487  0.000000000  0.000000000
     0.000000000  8.545633418  0.000000000     0.000000000  0.117018827  0.000000000
     0.000000000  0.000000000 13.994338184     0.000000000  0.000000000  0.071457470
  length of vectors
     8.012339812  8.545633418 13.994338184     0.124807487  0.117018827  0.071457470

VASP's OUTCAR for O2 gas, relaxed in r2SCAN+D3(BJ)
  FREE ENERGIE OF THE ION-ELECTRON SYSTEM (eV)
  ---------------------------------------------------
  free  energy   TOTEN  =       -12.04109698 eV
  energy  without entropy=      -12.04109698  energy(sigma->0) =      -12.04109698
 Edisp (eV)   -0.00177
  in kB      -0.03931    -0.03340    -0.06119    -0.00003    -0.00231     0.00131
  external pressure =       -0.04 kB  Pullay stress =        0.00 kB
 VOLUME and BASIS-vectors are now :
 -----------------------------------------------------------------------------
  energy-cutoff  :      600.00
  volume of cell :     1634.34
      direct lattice vectors                 reciprocal lattice vectors
    11.284980000 -0.000000000 -0.000000000     0.088613360 -0.000000000 -0.000000000
     0.000000000 11.338940000  0.000000000     0.000000000  0.088191665 -0.000000000
     0.000000000  0.000000000 12.772320000    -0.000000000 -0.000000000  0.078294311
  length of vectors
    11.284980000 11.338940000 12.772320000     0.088613360  0.088191665  0.078294311

VASP's OUTCAR for O2 gas, relaxed in r2SCAN+D4
  FREE ENERGIE OF THE ION-ELECTRON SYSTEM (eV)
  ---------------------------------------------------
  free  energy   TOTEN  =       -12.04109593 eV
  energy  without entropy=      -12.04109593  energy(sigma->0) =      -12.04109593
  Edisp (eV):   -0.00178
  in kB      -0.04050    -0.03469    -0.06189    -0.00005    -0.00224     0.00121
  external pressure =       -0.05 kB  Pullay stress =        0.00 kB
 VOLUME and BASIS-vectors are now :
 -----------------------------------------------------------------------------
  energy-cutoff  :      600.00
  volume of cell :     1634.34
      direct lattice vectors                 reciprocal lattice vectors
    11.284980000 -0.000000000  0.000000000     0.088613360 -0.000000000 -0.000000000
     0.000000000 11.338940000  0.000000000     0.000000000  0.088191665 -0.000000000
     0.000000000  0.000000000 12.772320000    -0.000000000 -0.000000000  0.078294311
  length of vectors
    11.284980000 11.338940000 12.772320000     0.088613360  0.088191665  0.078294311

VASP's OUTCAR for O2 gas, relaxed in r2SCAN+rVV10
  FREE ENERGIE OF THE ION-ELECTRON SYSTEM (eV)
  ---------------------------------------------------
  free  energy   TOTEN  =       -11.51831383 eV
  energy  without entropy=      -11.51831383  energy(sigma->0) =      -11.51831383
  in kB      -0.04052    -0.03480    -0.06120    -0.00007    -0.00222     0.00103
  external pressure =       -0.05 kB  Pullay stress =        0.00 kB
 VOLUME and BASIS-vectors are now :
 -----------------------------------------------------------------------------
  energy-cutoff  :      600.00
  volume of cell :     1634.34
      direct lattice vectors                 reciprocal lattice vectors
    11.284980000 -0.000000000 -0.000000000     0.088613360 -0.000000000 -0.000000000
     0.000000000 11.338940000  0.000000000     0.000000000  0.088191665 -0.000000000
     0.000000000  0.000000000 12.772320000     0.000000000 -0.000000000  0.078294311
  length of vectors
    11.284980000 11.338940000 12.772320000     0.088613360  0.088191665  0.078294311
